# A search for the voltage window for F1-1: Cs6KTlZn6Au4Cl24

Its self-consistent runs, the preliminary ones and those for corrections included. Energies and band edges depend on the cutoff and k-points, and different programs and functionals share no zero
| Program | Functional | Cutoff (eV) | Cell | Å³/atom | k-points | Energy (eV) | Pressure (GPa) | Largest force (eV/Å) |
| --- | --- | --- | --- | --- | --- | --- | --- | --- |
| VASP | r2scan+rvv10 (spin) | 500 | Zn2Cl4 | 25.103 | 9 | −48.35465 |  | 0.0383 |
| VASP | r2scan+rvv10 | 600 | Zn2Cl4 | 23.560 | 6 | −48.38717 | 0.018 | 0.0022 |
| VASP | r2scan+rvv10 | 600 | Zn2Cl4 | 23.560 | 24 | −48.38867 | 0.075 | 0.0025 |
| VASP | r2scan+rvv10 (spin) | 500 | Cs2Au2Cl6 | 30.196 | 5 | −198.73638 |  | 0.2678 |
| VASP | r2scan+rvv10 | 600 | Cs2Au2Cl6 | 29.580 | 5 | −198.77892 | −0.001 | 0.0015 |
| VASP | r2scan+rvv10 | 600 | Cs2Au2Cl6 | 29.580 | 13 | −198.85752 | −0.034 | 0.1180 |
| VASP | r2scan+rvv10 | 600 | Cs2Au2Cl6 | 29.580 | 12 | −198.86251 | −0.042 | 0.1348 |
| VASP | r2scan+rvv10 (spin) | 500 | Cs2Zn2Cl6 | 27.883 | 6 | −122.31096 |  | 0.0456 |
| VASP | r2scan+rvv10 | 600 | Cs2Zn2Cl6 | 26.626 | 6 | −122.35594 | −0.039 | 0.0017 |
| VASP | r2scan+rvv10 | 600 | Cs2Zn2Cl6 | 26.626 | 15 | −122.35712 | 0.038 | 0.0005 |
| VASP | r2scan+rvv10 (spin) | 500 | K8Zn4Cl16 | 28.764 | 5 | −245.38208 |  | 0.0529 |
| VASP | r2scan+rvv10 | 600 | K8Zn4Cl16 | 27.341 | 3 | −245.51656 | 0.041 | 0.0111 |
| VASP | r2scan+rvv10 | 600 | K8Zn4Cl16 | 27.341 | 12 | −245.51984 | 0.087 | 0.0106 |
| VASP | r2scan+rvv10 (spin) | 500 | Zn2Tl4Cl8 | 29.852 | 8 | −291.70946 |  | 0.0364 |
| VASP | r2scan+rvv10 | 600 | Zn2Tl4Cl8 | 27.690 | 6 | −291.87777 | 0.032 | 0.0047 |
| VASP | r2scan+rvv10 | 600 | Zn2Tl4Cl8 | 27.720 | 6 | −291.87787 | −0.008 | 0.0012 |
| VASP | r2scan+rvv10 | 600 | Zn2Tl4Cl8 | 27.720 | 22 | −291.87077 | 0.061 | 0.0032 |
| VASP | r2scan+rvv10 (spin) | 500 | Cs8Zn4Cl16 | 33.566 | 5 | −392.45512 |  | 0.0260 |
| VASP | r2scan+rvv10 | 600 | Cs8Zn4Cl16 | 32.041 | 3 | −392.57653 | 0.023 | 0.0151 |
| VASP | r2scan+rvv10 | 600 | Cs8Zn4Cl16 | 32.041 | 10 | −392.57868 | 0.035 | 0.0139 |
| VASP | r2scan+rvv10 (spin) | 500 | K2Zn2Cl6 | 27.327 | 9 | −85.52619 |  | 0.0597 |
| VASP | r2scan+rvv10 | 600 | K2Zn2Cl6 | 26.122 | 6 | −85.56826 | 0.021 | 0.0061 |
| VASP | r2scan+rvv10 | 600 | K2Zn2Cl6 | 26.122 | 27 | −85.57355 | 0.075 | 0.0094 |
| VASP | r2scan+rvv10 (spin) | 500 | Cs2K4Zn2Cl10 | 29.426 | 5 | −196.56550 |  | 0.0195 |
| VASP | r2scan+rvv10 | 600 | Cs2K4Zn2Cl10 | 28.362 | 4 | −196.63005 | 0.003 | 0.0016 |
| VASP | r2scan+rvv10 | 600 | Cs2K4Zn2Cl10 | 28.362 | 12 | −196.63090 | 0.043 | 0.0015 |
| VASP | r2scan+rvv10 (spin) | 500 | Cs2Tl4Zn2Cl10 | 30.091 | 5 | −365.74367 |  | 0.0402 |
| VASP | r2scan+rvv10 | 600 | Cs2Tl4Zn2Cl10 | 28.885 | 4 | −365.81607 | 0.022 | 0.0128 |
| VASP | r2scan+rvv10 | 600 | Cs2Tl4Zn2Cl10 | 28.885 | 12 | −365.82153 | 0.057 | 0.0120 |
| VASP | r2scan+rvv10 (spin) | 500 | Zn12Cl24 | 26.457 | 4 | −289.82861 |  | 0.0721 |
| VASP | r2scan+rvv10 | 600 | Zn12Cl24 | 23.929 | 3 | −290.23000 | 0.006 | 0.0192 |
| VASP | r2scan+rvv10 | 600 | Zn12Cl24 | 23.929 | 11 | −290.23435 | 0.030 | 0.0182 |
| VASP | r2scan+rvv10 (spin) | 500 | Tl2Cs2Zn2Cl8 | 32.236 | 6 | −243.94212 |  | 0.0285 |
| VASP | r2scan+rvv10 | 600 | Tl2Cs2Zn2Cl8 | 29.574 | 6 | −244.16564 | 0.020 | 0.0246 |
| VASP | r2scan+rvv10 | 600 | Tl2Cs2Zn2Cl8 | 29.634 | 6 | −244.16779 | 0.001 | 0.0035 |
| VASP | r2scan+rvv10 | 600 | Tl2Cs2Zn2Cl8 | 29.634 | 22 | −244.16317 | 0.068 | 0.0036 |
| VASP | r2scan+rvv10 (spin) | 500 | Cl6Cs2Zn2 | 32.092 | 9 | −122.23670 |  | 0.1565 |
| VASP | r2scan+rvv10 | 600 | Cl6Cs2Zn2 | 29.975 | 6 | −122.31059 | −0.002 | 0.0061 |
| VASP | r2scan+rvv10 | 600 | Cl6Cs2Zn2 | 29.837 | 6 | −122.31795 | 0.007 | 0.0010 |
| VASP | r2scan+rvv10 | 600 | Cl6Cs2Zn2 | 29.837 | 24 | −122.31903 | 0.075 | 0.0007 |
| VASP | r2scan+rvv10 (spin) | 500 | K8Zn4Cl16 | 28.700 | 5 | −245.39497 |  | 0.0690 |
| VASP | r2scan+rvv10 | 600 | K8Zn4Cl16 | 27.317 | 3 | −245.51814 | −0.000 | 0.0076 |
| VASP | r2scan+rvv10 | 600 | K8Zn4Cl16 | 27.317 | 12 | −245.52143 | 0.119 | 0.0079 |
| VASP | r2scan+rvv10 (spin) | 500 | K4Zn2Cl8 | 28.842 | 8 | −122.77541 |  | 0.0734 |
| VASP | r2scan+rvv10 | 600 | K4Zn2Cl8 | 27.434 | 6 | −122.84374 | 0.006 | 0.0145 |
| VASP | r2scan+rvv10 | 600 | K4Zn2Cl8 | 27.434 | 22 | −122.84443 | 0.061 | 0.0147 |
| VASP | r2scan+rvv10 (spin) | 500 | Tl6Zn2Cl10 | 28.344 | 5 | −413.47810 |  | 0.0348 |
| VASP | r2scan+rvv10 | 600 | Tl6Zn2Cl10 | 27.180 | 4 | −413.56534 | 0.039 | 0.0152 |
| VASP | r2scan+rvv10 | 600 | Tl6Zn2Cl10 | 27.180 | 12 | −413.55993 | 0.100 | 0.0150 |
